# A shear to the peak of the stress for Eu: Yb8Sm4Eu15

Its self-consistent runs, the preliminary ones and those for corrections included. Energies and band edges depend on the program, functional, cutoff and k-points
| Program | Functional | Cutoff (eV) | Cell | Å³/atom | k-points | Energy (eV) | Pressure (GPa) | Largest force (eV/Å) |
| --- | --- | --- | --- | --- | --- | --- | --- | --- |
| Our DFT code | r2scan+rvv10 (spin) | 500 | Eu2 | 40.961 | 21 | −17555.41779 | 0.123 | 0.0000 |
| Our DFT code | r2scan+rvv10 (spin) | 500 | Eu2 | 41.474 | 105 | −17555.42108 | 0.000 | 0.0000 |
| Our DFT code | r2scan+rvv10 (spin) | 500 | Eu2 | 41.456 | 198 | −17555.42046 | 0.001 | 0.0000 |
| Our DFT code | r2scan+rvv10 (spin) | 500 | Eu2 | 41.456 | 1397 | −17555.41962 | −0.004 | 0.0004 |
| Our DFT code | r2scan+rvv10 (spin) | 500 | Eu2 | 41.870 | 1397 | −17555.41881 | −0.157 | 0.0007 |
| Our DFT code | r2scan+rvv10 (spin) | 500 | Eu2 | 41.870 | 1397 | −17555.41881 | −0.158 | 0.0010 |
| Our DFT code | r2scan+rvv10 (spin) | 500 | Eu2 | 41.870 | 1397 | −17555.41870 | −0.153 | 0.0004 |
| Our DFT code | r2scan+rvv10 (spin) | 500 | Eu2 | 41.445 | 1397 | −17555.41962 | 0.000 | 0.0005 |
| Our DFT code | r2scan+rvv10 (spin) | 500 | Eu2 | 41.412 | 1397 | −17555.41428 | 0.014 | 0.0005 |
| Our DFT code | r2scan+rvv10 (spin) | 500 | Eu2 | 41.452 | 1397 | −17555.41431 | −0.001 | 0.0020 |
| Our DFT code | r2scan+rvv10 (spin) | 500 | Eu2 | 41.450 | 1397 | −17555.41432 | −0.000 | 0.0015 |
| Our DFT code | r2scan+rvv10 (spin) | 500 | Eu2 | 41.458 | 1397 | −17555.39685 | −0.004 | 0.0011 |
| Our DFT code | r2scan+rvv10 (spin) | 500 | Eu2 | 41.446 | 1397 | −17555.39685 | 0.001 | 0.0006 |
| Our DFT code | r2scan+rvv10 (spin) | 500 | Eu2 | 41.450 | 1397 | −17555.39681 | 0.000 | 0.0014 |
| Our DFT code | r2scan+rvv10 (spin) | 500 | Eu2 | 41.445 | 1397 | −17555.36945 | −0.001 | 0.0002 |
| Our DFT code | r2scan+rvv10 (spin) | 500 | Eu2 | 41.445 | 1397 | −17555.36923 | 0.001 | 0.0003 |
| Our DFT code | r2scan+rvv10 (spin) | 500 | Eu2 | 41.431 | 1397 | −17555.33814 | −0.003 | 0.0004 |
| Our DFT code | r2scan+rvv10 (spin) | 500 | Eu2 | 41.424 | 1397 | −17555.33779 | 0.001 | 0.0003 |
